# Powder patterns and thermal motion: TaBi6SbF40, polymorph S45

DFT here is VASP in r²SCAN+rVV10.

The nominal charges in TaBi6SbF40 are Ta +5, Bi +5, Sb +5 and F -1.

Conventional cell of polymorph S45 at 300 K, from DFT's static cell and the learned potential's expansion by zero-point and thermal motion together
| Space group | a (Å) | b | c | α (°) | β | γ |
| --- | --- | --- | --- | --- | --- | --- |
| P1 | 7.546 | 7.553 | 12.505 | 82.8 | 82.7 | 84.7 |

Its highest X-ray peaks from 2θ = 3.1° to 70°, simulated for a wavelength of 1.5406 Å and lines 0.12° wide, each given by the reflection that adds the most at its top, and how far the learned potential's own cell would shift that
| h k l | d (Å) | 2θ (°) | Peak's height (highest = 100) | Shift in 2θ (°) |
| --- | --- | --- | --- | --- |
| 1 1 0 | 5.500 | 16.10 | 25 | −0.25 |
| 1 1 2 | 4.502 | 19.70 | 65 | −0.35 |
| 1 −1 2 | 3.924 | 22.64 | 100 | −0.16 |
| 1 1 −2 | 3.794 | 23.43 | 34 | −0.21 |
| 0 2 0 | 3.735 | 23.80 | 69 | −0.25 |
| 0 0 4 | 3.080 | 28.96 | 25 | −0.25 |

Mean square displacements in S45 at 300 K, in the learned potential (Å²)
| F | Sb | Ta | Bi |
| --- | --- | --- | --- |
| 0.0260 | 0.0153 | 0.0156 | 0.0152 |

Limits and warnings
Texture, absorption, anomalous scattering and diffuse scattering are left out.
With the force constants interpolated between the supercell's own wave vectors, S45 has imaginary modes down to 0.57i THz, which are left out of any sum that meets them. At q = (−1/5, −1/10, −1/10) in the conventional cell's reciprocal axes, interpolation gives 0.57i THz, and a supercell that holds that wave vector gives 0.38 THz. So that mode is an artefact of the interpolation. False softness tends to overstate the atoms' thermal motion, and makes other values that hang on the lowest modes less sure.
In S45 45% of the rms force at 600 K isn't harmonic, so its values at that temperature and above are rough.
No separate long-range electric term is added to the phonons, so the splitting of longitudinal from transverse optical modes is missing at Γ and rough near it.
